# A search for the easiest hydrolysis for S1: Ba5VSe4N2

Its self-consistent runs, the preliminary ones and those for corrections included. Energies and band edges depend on the cutoff and k-points, and different programs and functionals share no zero
| Program | Functional | Cutoff (eV) | Cell | Å³/atom | k-points | Energy (eV) | Pressure (GPa) | Largest force (eV/Å) |
| --- | --- | --- | --- | --- | --- | --- | --- | --- |
| VASP | r2scan+rvv10 (spin) | 500 | Ba1Se1 | 36.534 | 8 | −46.29501 |  | 0.0000 |
| VASP | r2scan+rvv10 | 600 | Ba1Se1 | 36.180 | 8 | −46.29848 | −0.009 | 0.0000 |
| VASP | r2scan+rvv10 | 600 | Ba1Se1 | 36.180 | 20 | −46.30319 | −0.024 | 0.0000 |
| VASP | r2scan+rvv10 (spin) | 500 | V1N1 | 8.549 | 32 | −27.64671 |  | 0.0000 |
| VASP | r2scan+rvv10 | 600 | V1N1 | 8.445 | 96 | −27.66914 | −0.159 | 0.0000 |
| VASP | r2scan+rvv10 (spin) | 500 | V1N1 | 8.445 | 192 | −27.64930 |  | 0.0000 |
| VASP | r2scan+rvv10 | 500 | V1N1 | 8.445 | 192 | −27.64930 |  | 0.0000 |
| VASP | r2scan+rvv10 (spin) | 500 | V2N2 | 8.445 | 256 | −55.29806 |  | 0.0007 |
| VASP | r2scan+rvv10 (spin) | 500 | V2N2 | 8.445 | 96 | −55.29824 |  | 0.0000 |
| VASP | r2scan+rvv10 (spin) | 500 | V2N2 | 8.445 | 228 | −55.29691 |  | 0.0009 |
| VASP | r2scan+rvv10 | 600 | V1N1 | 8.445 | 462 | −27.66888 | −0.023 | 0.0000 |
| VASP | r2scan+rvv10 (spin) | 500 | Ba8V4N12 | 18.738 | 7 | −422.29680 |  | 0.2731 |
| VASP | r2scan+rvv10 | 600 | Ba8V4N12 | 18.215 | 6 | −422.48759 | 0.034 | 0.0255 |
| VASP | r2scan+rvv10 | 600 | Ba8V4N12 | 18.215 | 15 | −422.50160 | 0.044 | 0.0200 |
| VASP | r2scan+rvv10 (spin) | 500 | V1N1 | 8.681 | 20 | −27.23704 |  | 0.0000 |
| VASP | r2scan+rvv10 (spin) | 600 | V1N1 | 8.552 | 47 | −27.27027 | 0.491 | 0.0000 |
| VASP | r2scan+rvv10 (spin) | 600 | V1N1 | 8.553 | 47 | −27.27023 | 0.419 | 0.0000 |
| VASP | r2scan+rvv10 | 500 | V1N1 | 8.552 | 84 | −27.24618 |  | 0.0000 |
| VASP | r2scan+rvv10 (spin) | 500 | V1N1 | 8.552 | 84 | −27.24618 |  | 0.0000 |
| VASP | r2scan+rvv10 (spin) | 500 | V1N1 | 8.552 | 84 | −27.24218 |  | 0.0000 |
| VASP | r2scan+rvv10 (spin) | 500 | V2N2 | 8.552 | 144 | −54.69642 |  | 0.0000 |
| VASP | r2scan+rvv10 (spin) | 500 | V1N1 | 8.552 | 104 | −27.24408 |  | 0.0000 |
| VASP | r2scan+rvv10 (spin) | 500 | V2N2 | 8.552 | 144 | −54.69268 |  | 0.0000 |
| VASP | r2scan+rvv10 (spin) | 600 | V2N2 | 8.845 | 32 | −54.79830 | 0.096 | 0.0000 |
| VASP | r2scan+rvv10 (spin) | 600 | V2N2 | 8.845 | 275 | −54.79464 | 0.439 | 0.0000 |
| VASP | r2scan+rvv10 | 600 | O1H2 | 650.000 | 1 | −15.06425 | −0.002 | 0.0013 |
| VASP | r2scan+rvv10 | 600 | O1H2 | 650.000 | 1 | −15.06426 | −0.002 | 0.0012 |
| VASP | r2scan+rvv10 | 600 | N1H3 | 487.500 | 1 | −20.19734 | −0.005 | 0.0048 |
| VASP | r2scan+rvv10 | 600 | N1H3 | 487.500 | 1 | −20.19734 | −0.005 | 0.0049 |
| VASP | r2scan+rvv10 (spin) | 500 | Ba8V4O12N4 | 17.389 | 6 | −462.62934 |  | 0.0876 |
| VASP | r2scan+rvv10 | 600 | Ba8V4O12N4 | 17.079 | 5 | −462.74702 | −0.019 | 0.0033 |
| VASP | r2scan+rvv10 | 600 | Ba8V4O12N4 | 17.079 | 16 | −462.74921 | −0.043 | 0.0035 |
